# A shear to the peak of the stress for F1-1: Sr3Y13Al4

Its self-consistent runs, the preliminary ones and those for corrections included. Energies and band edges depend on the cutoff and k-points, and different programs and functionals share no zero
| Program | Functional | Cutoff (eV) | Cell | Å³/atom | k-points | Energy (eV) | Pressure (GPa) | Largest force (eV/Å) |
| --- | --- | --- | --- | --- | --- | --- | --- | --- |
| Our DFT code | r2scan+rvv10 | 500 | Sr3Y13Al4 | 31.695 | 22 | −62981.10176 | −0.004 | 0.0091 |
| Our DFT code | r2scan+rvv10 | 500 | Sr3Y13Al4 | 31.695 | 48 | −62981.10869 | −0.009 | 0.0207 |
| Our DFT code | r2scan+rvv10 | 500 | Sr3Y13Al4 | 31.695 | 43 | −62981.10032 | 0.021 | 0.0020 |
| Our DFT code | r2scan+rvv10 | 500 | Sr3Y13Al4 | 32.012 | 43 | −62981.08815 | −0.369 | 0.0006 |
| Our DFT code | r2scan+rvv10 | 500 | Sr3Y13Al4 | 32.012 | 43 | −62981.09247 | −0.363 | 0.0007 |
| Our DFT code | r2scan+rvv10 | 500 | Sr3Y13Al4 | 32.012 | 43 | −62981.08510 | −0.278 | 0.0014 |
| Our DFT code | r2scan+rvv10 | 500 | Sr3Y13Al4 | 31.687 | 43 | −62981.10194 | 0.002 | 0.0002 |
| Our DFT code | r2scan+rvv10 | 500 | Sr3Y13Al4 | 31.689 | 43 | −62981.10194 | −0.001 | 0.0007 |
| Our DFT code | r2scan+rvv10 | 500 | Sr3Y13Al4 | 31.670 | 43 | −62980.98680 | −0.048 | 0.0021 |
| Our DFT code | r2scan+rvv10 | 500 | Sr3Y13Al4 | 31.638 | 43 | −62980.98957 | 0.015 | 0.0006 |
| Our DFT code | r2scan+rvv10 | 500 | Sr3Y13Al4 | 31.654 | 43 | −62980.98961 | 0.004 | 0.0020 |
| Our DFT code | r2scan+rvv10 | 500 | Sr3Y13Al4 | 31.603 | 43 | −62980.64311 | −0.005 | 0.0004 |
| Our DFT code | r2scan+rvv10 | 500 | Sr3Y13Al4 | 31.592 | 43 | −62980.64497 | −0.004 | 0.0005 |
| Our DFT code | r2scan+rvv10 | 500 | Sr3Y13Al4 | 31.526 | 43 | −62980.10502 | −0.006 | 0.0005 |
| Our DFT code | r2scan+rvv10 | 500 | Sr3Y13Al4 | 31.501 | 43 | −62980.11308 | −0.001 | 0.0011 |
| Our DFT code | r2scan+rvv10 | 500 | Sr3Y13Al4 | 31.402 | 43 | −62979.42986 | 0.039 | 0.0052 |
| Our DFT code | r2scan+rvv10 | 500 | Sr3Y13Al4 | 31.405 | 43 | −62979.44346 | 0.002 | 0.0070 |
| Our DFT code | r2scan+rvv10 | 500 | Sr3Y13Al4 | 31.296 | 43 | −62978.67381 | 0.088 | 0.0037 |
| Our DFT code | r2scan+rvv10 | 500 | Sr3Y13Al4 | 31.317 | 43 | −62978.69958 | −0.001 | 0.0017 |
| Our DFT code | r2scan+rvv10 | 500 | Sr3Y13Al4 | 31.208 | 43 | −62977.94841 | 0.294 | 0.0056 |
| Our DFT code | r2scan+rvv10 | 500 | Sr3Y13Al4 | 31.377 | 43 | −62978.02415 | 0.046 | 0.0060 |
| Our DFT code | r2scan+rvv10 | 500 | Sr3Y13Al4 | 31.470 | 43 | −62978.05894 | −0.024 | 0.0087 |
| Our DFT code | r2scan+rvv10 | 500 | Sr3Y13Al4 | 31.462 | 43 | −62978.06458 | −0.011 | 0.0025 |
| Our DFT code | r2scan+rvv10 | 500 | Sr3Y13Al4 | 31.364 | 43 | −62979.07907 | −0.020 | 0.0031 |
| Our DFT code | r2scan+rvv10 | 500 | Sr3Y13Al4 | 31.398 | 43 | −62978.36727 | −0.069 | 0.0027 |
| Our DFT code | r2scan+rvv10 | 500 | Sr3Y13Al4 | 31.340 | 43 | −62978.35943 | −0.013 | 0.0093 |
| Our DFT code | r2scan+rvv10 | 500 | Sr3Y13Al4 | 31.331 | 43 | −62978.52800 | −0.021 | 0.0020 |
